# Searches of neighbouring compositions: K4CrIr2O8

DFT here is VASP in r²SCAN+rVV10. “The potential” is a learned interatomic potential.

K2IrO3, as DFT relaxed it:
P-1; a 7.122, b 9.555, c 10.779, α 90.0, β 90.0, γ 101.5
K 2i 0.484 0.665 0.961
K 2i 0.764 0.579 0.465
K 2i 0.016 0.836 0.032
K 2i 0.734 0.909 0.535
K 2i 0.608 0.969 0.871
K 2i 0.150 0.793 0.372
K 2i 0.903 0.547 0.131
K 2i 0.357 0.718 0.630
Ir 2i 0.704 0.490 0.750
Ir 2i 0.541 0.753 0.250
Ir 2i 0.781 0.990 0.250
Ir 2i 0.962 0.752 0.750
O 2i 0.838 0.619 0.887
O 2i 0.418 0.633 0.396
O 2i 0.663 0.871 0.101
O 2i 0.094 0.881 0.611
O 2i 0.950 0.950 0.815
O 2i 0.809 0.797 0.320
O 2i 0.564 0.560 0.180
O 2i 0.693 0.687 0.686
O 2i 0.728 0.298 0.829
O 2i 0.513 0.943 0.331
O 2i 0.769 0.183 0.176
O 2i 0.971 0.557 0.676
K has 5 or 6 O at 2.50–2.92 Å; Ir has 6 O at 2.01–2.07 Å; Ir–Ir contacts of 2.55–2.62 Å.

The relaxation of K2IrO3 on the coarser k-mesh, printed by the script:
step   energy/eV  volume/Å³  force/(eV/Å)  pressure/GPa  cycles
   1  -754.00193    720.492        0.5076        -0.059      23
   2   -753.9714    734.993        0.2116        -1.201      14
   3  -753.99548    709.349        0.4486          0.98      13
   4  -754.05786    720.112         0.128        -0.079      13
   5  -754.06062    718.423        0.0459         0.095      14
   6  -754.06287    718.378        0.0519         0.068      13
   7    -754.062    718.367        0.2263         0.041      12
   8  -754.06623    718.957        0.0328         0.011      13

VASP's OSZICAR for K2IrO3, on the final 4×3×2 k-mesh:
       N       E                     dE             d eps       ncg     rms          rms(c)
DAV:   1     0.103024090148E+05    0.10302E+05   -0.20201E+05 16120   0.181E+03
DAV:   2     0.114788746460E+04   -0.91545E+04   -0.88393E+04 20888   0.907E+02
DAV:   3    -0.773495089255E+03   -0.19214E+04   -0.18260E+04 25120   0.439E+02
DAV:   4    -0.100453655570E+04   -0.23104E+03   -0.21675E+03 26064   0.150E+02
DAV:   5    -0.102598810986E+04   -0.21452E+02   -0.19847E+02 28272   0.497E+01
DAV:   6    -0.102809712423E+04   -0.21090E+01   -0.19452E+01 26600   0.124E+01    0.181E+02
DAV:   7    -0.751912864066E+03    0.27618E+03   -0.17045E+02 21584   0.287E+01    0.118E+02
DAV:   8    -0.754574594945E+03   -0.26617E+01   -0.10276E+02 25696   0.312E+01    0.101E+02
DAV:   9    -0.755200620943E+03   -0.62603E+00   -0.87639E+00 26264   0.896E+00    0.891E+01
DAV:  10    -0.754929614688E+03    0.27101E+00   -0.19413E+00 24048   0.617E+00    0.619E+01
DAV:  11    -0.753313235380E+03    0.16164E+01   -0.68801E+00 22144   0.966E+00    0.150E+01
DAV:  12    -0.753939220116E+03   -0.62598E+00   -0.88775E-01 24424   0.334E+00    0.676E+00
DAV:  13    -0.754000471576E+03   -0.61251E-01   -0.11273E-01 24424   0.117E+00    0.439E+00
DAV:  14    -0.754082333408E+03   -0.81862E-01   -0.73253E-02 21960   0.907E-01    0.322E+00
DAV:  15    -0.754093959725E+03   -0.11626E-01   -0.48007E-02 23392   0.715E-01    0.155E+00
DAV:  16    -0.754098310314E+03   -0.43506E-02   -0.14664E-02 24168   0.383E-01    0.672E-01
DAV:  17    -0.754098977123E+03   -0.66681E-03   -0.24942E-03 26208   0.201E-01    0.415E-01
DAV:  18    -0.754099476098E+03   -0.49898E-03   -0.11275E-03 22688   0.123E-01    0.270E-01
DAV:  19    -0.754099657981E+03   -0.18188E-03   -0.24383E-04 23608   0.584E-02    0.118E-01
DAV:  20    -0.754099700885E+03   -0.42903E-04   -0.61676E-05 15992   0.392E-02    0.591E-02
DAV:  21    -0.754099708177E+03   -0.72927E-05   -0.28177E-05 12336   0.250E-02
   1 F= -.75409971E+03 E0= -.75409971E+03  d E =-.689285E-06  mag=     3.9993

KIrO2, as DFT relaxed it:
R-3m; a 3.267, b 3.267, c 16.491, α 90.0, β 90.0, γ 120.0
K 3a 0.000 0.000 0.000
Ir 3b 0.333 0.667 0.167
O 6c 0.000 0.000 0.221
K has 6 O at 2.64 Å; Ir has 6 O at 2.09 Å.

The relaxation of KIrO2 on the coarser k-mesh, printed by the script:
step  energy/eV  volume/Å³  force/(eV/Å)  pressure/GPa  cycles
   1  -77.01829     50.537         0.185         0.692       8
   2  -77.02739     50.819        0.0083        -0.076       9

VASP's OSZICAR for KIrO2, on the final 8×8×4 k-mesh:
       N       E                     dE             d eps       ncg     rms          rms(c)
DAV:   1    -0.770438550687E+02   -0.77044E+02   -0.94124E-01  4168   0.996E+00    0.399E+00
DAV:   2    -0.770276515655E+02    0.16204E-01   -0.89874E-02  5440   0.356E+00    0.291E+00
DAV:   3    -0.770276609222E+02   -0.93567E-05   -0.14244E-02  5480   0.142E+00    0.169E+00
DAV:   4    -0.770276414866E+02    0.19436E-04   -0.38353E-03  5168   0.542E-01    0.337E-01
DAV:   5    -0.770274099543E+02    0.23153E-03   -0.96908E-04  4936   0.260E-01    0.204E-01
DAV:   6    -0.770274147539E+02   -0.47996E-05   -0.42730E-05  5416   0.735E-02    0.992E-02
DAV:   7    -0.770274164266E+02   -0.16727E-05   -0.77657E-06  5000   0.320E-02    0.523E-02
DAV:   8    -0.770274157285E+02    0.69806E-06   -0.30620E-06  3880   0.158E-02
   1 F= -.77027416E+02 E0= -.77027416E+02  d E =-.372451E-14

K4Ir3O8, as DFT relaxed it:
C2/m; a 12.027, b 3.197, c 11.687, α 90.0, β 111.3, γ 90.0
K 4i 0.638 0.000 0.044
K 4i 0.291 0.500 0.660
Ir 2d 0.000 0.500 0.500
Ir 4i 0.070 0.000 0.752
O 4i 0.175 0.500 0.822
O 4i 0.997 0.000 0.869
O 4i 0.033 0.500 0.339
O 4i 0.894 0.000 0.411
K has 6 or 7 O at 2.62–2.78 Å; Ir has 6 O at 1.87–2.09 Å.

The relaxation of K4Ir3O8 on the coarser k-mesh, printed by the script:
step   energy/eV  volume/Å³  force/(eV/Å)  pressure/GPa  cycles
   1  -255.64905    209.242        0.2186         0.215      20
   2   -255.6628    209.373        0.0544         0.072      11
   3  -255.66371    209.377        0.0172        -0.001      13

VASP's OSZICAR for K4Ir3O8, on the final 11×6×3 k-mesh:
       N       E                     dE             d eps       ncg     rms          rms(c)
DAV:   1     0.310592758375E+04    0.31059E+04   -0.67803E+04 36592   0.180E+03
DAV:   2     0.214914849197E+03   -0.28910E+04   -0.28088E+04 49384   0.869E+02
DAV:   3    -0.296859404985E+03   -0.51177E+03   -0.48461E+03 60434   0.378E+02
DAV:   4    -0.348364145515E+03   -0.51505E+02   -0.47531E+02 62312   0.129E+02
DAV:   5    -0.352989616587E+03   -0.46255E+01   -0.42817E+01 64280   0.341E+01
DAV:   6    -0.353485448970E+03   -0.49583E+00   -0.46089E+00 64760   0.950E+00    0.114E+02
DAV:   7    -0.253800304655E+03    0.99685E+02   -0.64765E+01 52456   0.341E+01    0.750E+01
DAV:   8    -0.254728139347E+03   -0.92783E+00   -0.30045E+01 62910   0.299E+01    0.600E+01
DAV:   9    -0.255954121300E+03   -0.12260E+01   -0.26689E+00 60856   0.914E+00    0.489E+01
DAV:  10    -0.255334984033E+03    0.61914E+00   -0.39164E+00 53480   0.154E+01    0.150E+01
DAV:  11    -0.255522623228E+03   -0.18764E+00   -0.10026E+00 60968   0.820E+00    0.693E+00
DAV:  12    -0.255609897863E+03   -0.87275E-01   -0.15865E-01 56024   0.208E+00    0.388E+00
DAV:  13    -0.255663925401E+03   -0.54028E-01   -0.10842E-01 57168   0.201E+00    0.188E+00
DAV:  14    -0.255671451296E+03   -0.75259E-02   -0.35994E-02 58096   0.101E+00    0.834E-01
DAV:  15    -0.255671463825E+03   -0.12529E-04   -0.10341E-02 58672   0.660E-01    0.591E-01
DAV:  16    -0.255671399125E+03    0.64700E-04   -0.12873E-03 56096   0.213E-01    0.394E-01
DAV:  17    -0.255671642950E+03   -0.24382E-03   -0.44589E-04 50280   0.132E-01    0.229E-01
DAV:  18    -0.255671643231E+03   -0.28078E-06   -0.43901E-04 58864   0.133E-01    0.753E-02
DAV:  19    -0.255671655847E+03   -0.12617E-04   -0.70253E-05 49416   0.597E-02    0.506E-02
DAV:  20    -0.255671656146E+03   -0.29836E-06   -0.13135E-05 35536   0.245E-02
   1 F= -.25567166E+03 E0= -.25566321E+03  d E =-.168996E-01  mag=     2.9911

K2Ir2O5, as DFT relaxed it:
P2/m; a 6.632, b 3.171, c 11.191, α 90.0, β 94.0, γ 90.0
K 1a 0.000 0.000 0.000
K 2n 0.241 0.500 0.745
K 1c 0.000 0.000 0.500
Ir 1g 0.500 0.000 0.500
Ir 2n 0.276 0.500 0.281
Ir 1e 0.500 0.500 0.000
O 2m 0.365 0.000 0.917
O 2m 0.911 0.000 0.728
O 2n 0.304 0.500 0.468
O 2n 0.286 0.500 0.109
O 2m 0.466 0.000 0.317
K has 6 or 8 O at 2.58–3.06 Å; Ir has 6 O at 1.93–2.09 Å.

The relaxation of K2Ir2O5 on the coarser k-mesh, printed by the script:
step   energy/eV  volume/Å³  force/(eV/Å)  pressure/GPa  cycles
   1  -322.86606    234.152        0.3123         0.436       5
   2  -322.88565     234.46        0.0881         0.113      12
   3  -322.88606    235.207        0.0846        -0.105      13
   4  -322.89041    234.787        0.0127         0.004      12

VASP's OSZICAR for K2Ir2O5, on the final 10×5×3 k-mesh:
       N       E                     dE             d eps       ncg     rms          rms(c)
DAV:   1    -0.322906213091E+03   -0.32291E+03   -0.11996E-05 19990   0.224E-02    0.133E-02
DAV:   2    -0.322906212804E+03    0.28680E-06   -0.16647E-06 16048   0.124E-02    0.101E-02
DAV:   3    -0.322906212696E+03    0.10779E-06   -0.11317E-06 15400   0.793E-03    0.587E-03
DAV:   4    -0.322906212718E+03   -0.22170E-07   -0.44867E-07 14192   0.624E-03    0.509E-03
DAV:   5    -0.322906212572E+03    0.14639E-06   -0.48769E-07 13592   0.547E-03
   1 F= -.32290621E+03 E0= -.32290140E+03  d E =-.962067E-02  mag=     0.9783

K2Ir3O7, as DFT relaxed it:
Pnma; a 15.926, b 3.160, c 12.108, α 90.0, β 90.0, γ 90.0
K 4c 0.808 0.250 0.439
K 4c 0.930 0.250 0.897
Ir 4c 0.519 0.250 0.109
Ir 4c 0.793 0.250 0.706
Ir 4c 0.874 0.250 0.167
O 4c 0.597 0.250 0.574
O 4c 0.673 0.250 0.757
O 4c 0.678 0.250 0.298
O 4c 0.751 0.250 0.112
O 4c 0.907 0.250 0.641
O 4c 0.981 0.250 0.238
O 4c 0.052 0.250 0.555
K has 8 O at 2.63–3.12 Å; Ir has 6 O at 1.91–2.07 Å.

The relaxation of K2Ir3O7 on the coarser k-mesh, printed by the script:
step   energy/eV  volume/Å³  force/(eV/Å)  pressure/GPa  cycles
   1  -915.07671    614.127        0.5237        -0.202       5
   2  -915.16538    608.883         0.149        -0.029      12
   3  -915.16891    609.387        0.0162         0.011      11

VASP's OSZICAR for K2Ir3O7, on the final 11×3×2 k-mesh:
       N       E                     dE             d eps       ncg     rms          rms(c)
DAV:   1    -0.915154040272E+03   -0.91515E+03   -0.31070E-05 23696   0.272E-02    0.268E-02
DAV:   2    -0.915154036692E+03    0.35803E-05   -0.76304E-06 21240   0.186E-02    0.168E-02
DAV:   3    -0.915154035487E+03    0.12044E-05   -0.36873E-06 22352   0.122E-02    0.751E-03
DAV:   4    -0.915154035944E+03   -0.45634E-06   -0.24013E-06 21544   0.893E-03    0.665E-03
DAV:   5    -0.915154036173E+03   -0.22911E-06   -0.14381E-06 21648   0.674E-03
   1 F= -.91515404E+03 E0= -.91513249E+03  d E =-.430835E-01  mag=    11.5952

K4IrO4, as DFT relaxed it:
C2/m; a 9.034, b 6.273, c 6.050, α 90.0, β 104.9, γ 90.0
K 4i 0.379 0.000 0.142
K 4i 0.810 0.000 0.411
Ir 2a 0.000 0.000 0.000
O 8j 0.610 0.715 0.201
K has 4 or 6 O at 2.62–2.88 Å; Ir has 4 O at 1.91 Å.

The relaxation of K4IrO4 on the coarser k-mesh, printed by the script:
step   energy/eV  volume/Å³  force/(eV/Å)  pressure/GPa  cycles
   1  -121.17393    167.653        0.1789        -0.046      20
   2  -121.17487    164.319        0.1922         0.694      15
   3  -121.18353    165.654        0.0107         0.056      12

VASP's OSZICAR for K4IrO4, on the final 5×5×4 k-mesh:
       N       E                     dE             d eps       ncg     rms          rms(c)
DAV:   1     0.157942251363E+04    0.15794E+04   -0.34968E+04  7144   0.161E+03
DAV:   2     0.138843698788E+03   -0.14406E+04   -0.13825E+04 10428   0.758E+02
DAV:   3    -0.145618682795E+03   -0.28446E+03   -0.27195E+03 11824   0.369E+02
DAV:   4    -0.171369945347E+03   -0.25751E+02   -0.24278E+02 12512   0.116E+02
DAV:   5    -0.172586623632E+03   -0.12167E+01   -0.11934E+01 12448   0.287E+01
DAV:   6    -0.172648887735E+03   -0.62264E-01   -0.61488E-01 12712   0.540E+00    0.796E+01
DAV:   7    -0.123019821511E+03    0.49629E+02   -0.19387E+01  9994   0.249E+01    0.578E+01
DAV:   8    -0.121783355002E+03    0.12365E+01   -0.21435E+01 12066   0.305E+01    0.456E+01
DAV:   9    -0.121665159206E+03    0.11820E+00   -0.15050E+00 11672   0.895E+00    0.415E+01
DAV:  10    -0.121580510456E+03    0.84649E-01   -0.42965E-01 10872   0.477E+00    0.231E+01
DAV:  11    -0.121160643295E+03    0.41987E+00   -0.10159E+00 10880   0.911E+00    0.422E+00
DAV:  12    -0.121189282372E+03   -0.28639E-01   -0.22637E-01 12248   0.305E+00    0.398E+00
DAV:  13    -0.121181959057E+03    0.73233E-02   -0.17707E-02 11776   0.112E+00    0.109E+00
DAV:  14    -0.121182032365E+03   -0.73308E-04   -0.21073E-03 12024   0.328E-01    0.525E-01
DAV:  15    -0.121182873015E+03   -0.84065E-03   -0.28384E-03  8944   0.350E-01    0.421E-01
DAV:  16    -0.121182936682E+03   -0.63668E-04   -0.27223E-04 12528   0.130E-01    0.159E-01
DAV:  17    -0.121182955568E+03   -0.18885E-04   -0.47628E-05 10232   0.599E-02    0.128E-01
DAV:  18    -0.121183057162E+03   -0.10159E-03   -0.65075E-05  9648   0.502E-02    0.518E-02
DAV:  19    -0.121183083791E+03   -0.26629E-04   -0.32189E-05  9136   0.355E-02    0.141E-02
DAV:  20    -0.121183084976E+03   -0.11844E-05   -0.21740E-06  6464   0.147E-02
   1 F= -.12118308E+03 E0= -.12118308E+03  d E =-.241540E-15  mag=     3.0000

KIr4O8, as DFT relaxed it:
I4/m; a 9.930, b 9.930, c 3.180, α 90.0, β 90.0, γ 90.0
K 2b 0.000 0.000 0.500
Ir 8h 0.147 0.668 0.500
O 8h 0.157 0.549 0.000
O 8h 0.150 0.800 0.000
K has 12 O at 2.95–3.44 Å; Ir has 6 O at 1.95–2.06 Å.

The relaxation of KIr4O8 on the coarser k-mesh, printed by the script:
step   energy/eV  volume/Å³  force/(eV/Å)  pressure/GPa  cycles
   1  -278.29076    158.155        0.2377        -1.655      36
   2  -278.31694     156.47        0.0416         0.095      13
   3  -278.31789    156.628        0.0067         0.155      11
   4  -278.31784    156.792        0.0051        -0.101      13

VASP's OSZICAR for KIr4O8, on the final 11×5×5 k-mesh:
       N       E                     dE             d eps       ncg     rms          rms(c)
DAV:   1     0.208510372227E+04    0.20851E+04   -0.76862E+04 45968   0.179E+03
DAV:   2    -0.119200545185E+03   -0.22043E+04   -0.20816E+04 62224   0.919E+02
DAV:   3    -0.345959020267E+03   -0.22676E+03   -0.21499E+03 70654   0.289E+02
DAV:   4    -0.357329515362E+03   -0.11370E+02   -0.10686E+02 75336   0.708E+01
DAV:   5    -0.357875974184E+03   -0.54646E+00   -0.52888E+00 70816   0.139E+01
DAV:   6    -0.357912881951E+03   -0.36908E-01   -0.36627E-01 79344   0.359E+00    0.131E+02
DAV:   7    -0.275921321523E+03    0.81992E+02   -0.45068E+01 62560   0.269E+01    0.874E+01
DAV:   8    -0.278359150281E+03   -0.24378E+01   -0.26074E+01 72096   0.297E+01    0.627E+01
DAV:   9    -0.278728729688E+03   -0.36958E+00   -0.14041E+00 69744   0.716E+00    0.522E+01
DAV:  10    -0.277725418537E+03    0.10033E+01   -0.20024E+00 65608   0.122E+01    0.154E+01
DAV:  11    -0.278162984597E+03   -0.43757E+00   -0.36824E-01 72912   0.395E+00    0.468E+00
DAV:  12    -0.278268673144E+03   -0.10569E+00   -0.50241E-02 69840   0.172E+00    0.203E+00
DAV:  13    -0.278296207203E+03   -0.27534E-01   -0.33264E-02 66656   0.122E+00    0.203E+00
DAV:  14    -0.278305138159E+03   -0.89310E-02   -0.98381E-03 66384   0.638E-01    0.121E+00
DAV:  15    -0.278312001385E+03   -0.68632E-02   -0.80614E-03 66296   0.570E-01    0.828E-01
DAV:  16    -0.278314940452E+03   -0.29391E-02   -0.23471E-03 73240   0.280E-01    0.719E-01
DAV:  17    -0.278318905238E+03   -0.39648E-02   -0.35493E-03 64192   0.336E-01    0.748E-01
DAV:  18    -0.278323616999E+03   -0.47118E-02   -0.69801E-03 65000   0.448E-01    0.862E-01
DAV:  19    -0.278323602318E+03    0.14681E-04   -0.39776E-02 63328   0.113E+00    0.910E-01
DAV:  20    -0.278316911143E+03    0.66912E-02   -0.59443E-02 59856   0.143E+00    0.650E-01
DAV:  21    -0.278326656227E+03   -0.97451E-02   -0.12500E-02 57772   0.716E-01    0.411E-01
DAV:  22    -0.278328270570E+03   -0.16143E-02   -0.49929E-03 65216   0.378E-01    0.103E-01
DAV:  23    -0.278328433275E+03   -0.16270E-03   -0.35484E-04 76368   0.136E-01    0.731E-02
DAV:  24    -0.278328286094E+03    0.14718E-03   -0.26893E-04 63336   0.966E-02    0.126E-01
DAV:  25    -0.278328416950E+03   -0.13086E-03   -0.39651E-04 60042   0.117E-01    0.292E-02
DAV:  26    -0.278328437594E+03   -0.20644E-04   -0.24900E-05 51688   0.342E-02    0.259E-02
DAV:  27    -0.278328436268E+03    0.13258E-05   -0.35577E-06 29840   0.170E-02
   1 F= -.27832844E+03 E0= -.27831827E+03  d E =-.203318E-01  mag=     2.9564

K2CrO4, as DFT relaxed it:
Pnma; a 7.577, b 5.782, c 10.228, α 90.0, β 90.0, γ 90.0
K 4c 0.162 0.750 0.912
K 4c 0.516 0.250 0.804
Cr 4c 0.731 0.750 0.922
O 8d 0.309 0.519 0.650
O 4c 0.702 0.250 0.575
O 4c 0.515 0.750 0.916
K has 9 O at 2.67–3.19 Å; Cr has 4 O at 1.64–1.65 Å.

The relaxation of K2CrO4 on the coarser k-mesh, printed by the script:
step   energy/eV  volume/Å³  force/(eV/Å)  pressure/GPa  cycles
   1  -284.46597    473.901        0.3023        -2.339      12
   2  -284.54894    464.485        0.2957        -1.801      17
   3  -284.64552    448.529        0.0701         -0.17      12
   4  -284.64933    448.115        0.0159        -0.011      13

VASP's OSZICAR for K2CrO4, on the final 4×3×3 k-mesh:
       N       E                     dE             d eps       ncg     rms          rms(c)
DAV:   1    -0.285952288369E+03   -0.28595E+03   -0.59367E+00  6088   0.320E+01    0.967E+00
DAV:   2    -0.288373058251E+03   -0.24208E+01   -0.67119E+00  6424   0.590E+01    0.181E+01
DAV:   3    -0.284628211461E+03    0.37448E+01   -0.26744E+00  6168   0.428E+01    0.144E+00
DAV:   4    -0.284659934700E+03   -0.31723E-01   -0.45587E-01  6856   0.431E+00    0.954E-01
DAV:   5    -0.284658020011E+03    0.19147E-02   -0.27835E-02  6200   0.248E+00    0.475E-01
DAV:   6    -0.284656253498E+03    0.17665E-02   -0.42116E-03  6672   0.114E+00    0.193E-01
DAV:   7    -0.284656356527E+03   -0.10303E-03   -0.67612E-04  6104   0.230E-01    0.175E-01
DAV:   8    -0.284656395118E+03   -0.38592E-04   -0.13729E-04  5248   0.925E-02    0.675E-02
DAV:   9    -0.284656360551E+03    0.34567E-04   -0.17919E-05  3152   0.584E-02    0.592E-02
DAV:  10    -0.284656349255E+03    0.11297E-04   -0.12137E-05  2688   0.489E-02    0.458E-02
DAV:  11    -0.284656341891E+03    0.73636E-05   -0.20205E-05  2920   0.545E-02
   1 F= -.28465634E+03 E0= -.28465634E+03  d E =-.455005E-57

The lowest states of the two searches for KIrO2, in the potential:
group    atoms  Å³/atom  meV/atom
R-3m         4    12.63       0.0
R-3m         4    12.64       0.0
R-3m        12    12.64       0.9
P63/mmc      8    12.64       1.3
P63/mmc      8    12.64       1.3
R3m          8    12.78      26.5
R3m          8    12.78      26.5
P3m1         8    12.78      26.7
P3m1         8    12.78      26.7
Fd-3m       16    12.38      31.1
Fd-3m       16    12.38      31.1
P63mc        8    12.91      49.3

The lowest of them:
R-3m; a 3.242, b 3.242, c 16.651, α 90.0, β 90.0, γ 120.0
K 3a 0.000 0.000 0.000
Ir 3b 0.333 0.667 0.167
O 6c 0.000 0.000 0.222
K has 6 O at 2.63 Å; Ir has 6 O at 2.09 Å.

The lowest states of the two searches for K2IrO3, in the potential:
group    atoms  Å³/atom  meV/atom
P-1         48    15.01       0.0
P-1         48    15.01       0.0
P63/mcm     12    14.40       7.6
P63/mcm     12    14.40       7.6
C2/c        12    15.08       8.6
C2/c        12    15.08       8.6
P1          24    15.03       8.8
Imma        12    14.52      33.6
Imma        12    14.52      33.6
P-1         24    13.73      41.4
P-1         12    14.00      46.9
P-1         24    14.31      48.9

The lowest of them:
P-1; a 7.117, b 9.575, c 10.800, α 90.0, β 90.0, γ 78.2
K 2i 0.515 0.665 0.038
K 2i 0.236 0.580 0.536
K 2i 0.982 0.836 0.967
K 2i 0.264 0.911 0.465
K 2i 0.394 0.967 0.129
K 2i 0.849 0.792 0.628
K 2i 0.100 0.545 0.869
K 2i 0.642 0.719 0.371
Ir 2i 0.293 0.494 0.250
Ir 2i 0.456 0.756 0.750
Ir 2i 0.217 0.993 0.750
Ir 2i 0.035 0.753 0.250
O 2i 0.160 0.622 0.112
O 2i 0.583 0.632 0.607
O 2i 0.335 0.874 0.898
O 2i 0.907 0.880 0.391
O 2i 0.052 0.949 0.183
O 2i 0.188 0.801 0.680
O 2i 0.439 0.562 0.819
O 2i 0.305 0.690 0.315
O 2i 0.275 0.301 0.173
O 2i 0.484 0.944 0.669
O 2i 0.234 0.185 0.826
O 2i 0.024 0.559 0.325
K has 5 or 6 O at 2.50–2.91 Å; Ir has 6 O at 2.01–2.06 Å; Ir–Ir contacts of 2.54–2.68 Å.

The lowest states of the two searches for KIr2O4, in the potential:
group  atoms  Å³/atom  meV/atom
P-1       14    14.61       0.0
P-1       14    14.61       0.0
C2/m      14    14.64       0.7
C2/m      14    14.64       0.7
P1        42    14.60       1.2
Pmmn      28    14.63       1.5
Pmmn      28    14.63       1.5
P2/c      28    14.63       1.9
P1        42    14.58       2.2
P1        42    14.58       2.4
P1        28    14.59       2.9
P21/c     28    14.55       3.6

The lowest of them:
P-1; a 5.398, b 6.236, c 6.361, α 75.7, β 80.6, γ 90.0
K 2i 0.692 0.246 0.012
Ir 2i 0.250 0.126 0.499
Ir 2i 0.250 0.623 0.505
O 2i 0.053 0.837 0.657
O 2i 0.445 0.418 0.337
O 2i 0.447 0.913 0.341
O 2i 0.051 0.334 0.655
K has 6 O at 2.64–2.87 Å; Ir has 6 O at 2.03–2.05 Å.

The lowest states of the two searches for K2Ir2O5, in the potential:
group  atoms  Å³/atom  meV/atom
P2/m      18    13.01       0.0
P-1       36    14.34       4.9
C2/m      18    14.18       6.7
C2/m      18    14.18       6.7
P21/m     18    13.15      11.4
P21/m     18    14.13      15.0
P1        36    14.17      15.8
P1        36    14.27      16.0
P21/m     18    14.39      17.1
Cmc21     18    13.39      18.4
C2/m      36    13.06      19.4
Pm        18    13.06      19.6

The lowest of them:
P2/m; a 6.657, b 3.152, c 11.190, α 90.0, β 94.3, γ 90.0
K 1a 0.000 0.000 0.000
K 2n 0.237 0.500 0.745
K 1c 0.000 0.000 0.500
Ir 1g 0.500 0.000 0.500
Ir 2n 0.279 0.500 0.282
Ir 1e 0.500 0.500 0.000
O 2m 0.364 0.000 0.918
O 2m 0.911 0.000 0.728
O 2n 0.303 0.500 0.468
O 2n 0.289 0.500 0.110
O 2m 0.471 0.000 0.316
K has 6 or 8 O at 2.58–3.06 Å; Ir has 6 O at 1.93–2.08 Å.

The lowest states of the two searches for K2Ir3O7, in the potential:
group  atoms  Å³/atom  meV/atom
P-1       24    14.56       0.0
P-1       24    14.56       0.0
P1        48    12.85       0.8
P-1       24    14.73       3.8
P-1       24    14.73       3.8
P1        24    14.65       9.6
P1        24    14.71       9.8
P1        24    14.71       9.8
P1        48    14.76      11.6
P1        48    14.68      11.9
P21/m     24    14.38      15.1
P1        48    12.83      25.3

The lowest of them:
P-1; a 7.491, b 7.551, c 7.881, α 64.5, β 64.3, γ 66.3
K 2i 0.167 0.672 0.611
K 2i 0.675 0.787 0.032
Ir 2i 0.863 0.928 0.219
Ir 2i 0.718 0.360 0.925
Ir 2i 0.426 0.219 0.363
O 2i 0.210 0.384 0.240
O 2i 0.677 0.033 0.458
O 2i 0.538 0.469 0.164
O 2i 0.721 0.716 0.390
O 2i 0.032 0.821 0.979
O 2i 0.876 0.214 0.732
O 2i 0.388 0.886 0.872
K has 5 or 6 O at 2.58–3.01 Å; Ir has 6 O at 1.93–2.07 Å.

The lowest states of the two searches for K4Ir3O8, in the potential:
group  atoms  Å³/atom  meV/atom
C2/m      15    13.95       0.0
C2/m      15    14.41       9.8
Cm        30    14.47      18.5
Pm        30    14.30      22.1
C2/m      30    14.78      23.4
P-1       60    14.59      23.8
P-1       30    14.57      24.2
Pm        15    14.52      27.2
Pm        30    14.64      32.6
Pm        30    14.62      33.0
Pm        15    14.76      33.6
Pm        15    14.69      34.1

The lowest of them:
C2/m; a 12.106, b 3.184, c 11.675, α 90.0, β 111.6, γ 90.0
K 4i 0.637 0.000 0.043
K 4i 0.290 0.500 0.661
Ir 2d 0.000 0.500 0.500
Ir 4i 0.068 0.000 0.751
O 4i 0.175 0.500 0.823
O 4i 0.996 0.000 0.867
O 4i 0.036 0.500 0.341
O 4i 0.894 0.000 0.409
K has 6 or 7 O at 2.61–2.77 Å; Ir has 6 O at 1.87–2.08 Å.

The lowest states of the two searches for K3CrIrO6, in the potential:
group  atoms  Å³/atom  meV/atom
P-1       22    18.03       0.0
P1        22    18.15       2.6
P-1       22    18.15       2.7
P1        22    19.15       3.6
P1        22    19.15       3.6
P1        22    18.62       6.5
P1        22    18.62       6.5
P1        44    18.63       6.8
P1        22    18.64       7.3
P1        22    18.63       7.3
P-1       22    19.52       9.0
P1        44    19.28      11.8

The lowest of them:
P-1; a 5.423, b 8.184, c 9.564, α 69.2, β 88.5, γ 88.4
K 2i 0.764 0.695 0.387
K 2i 0.776 0.987 0.672
K 2i 0.770 0.417 0.894
Cr 2i 0.671 0.290 0.337
Ir 2i 0.277 0.003 0.997
O 2i 0.785 0.425 0.177
O 2i 0.632 0.686 0.664
O 2i 0.261 0.916 0.636
O 2i 0.226 0.664 0.519
O 2i 0.491 0.852 0.151
O 2i 0.999 0.121 0.875
K has 5 or 7 O at 2.61–3.13 Å; Cr has 4 O at 1.65–1.66 Å; Ir has 4 O at 1.94–1.97 Å; Ir–Ir contacts of 2.42 Å.

The lowest states of the two searches for K5CrIr3O10, in the potential:
group  atoms  Å³/atom  meV/atom
Cm        19    13.40       0.0
Cm        19    13.40       0.0
C2/m      38    13.40       0.0
P-1       38    13.40       0.4
P-1       38    13.40       0.4
P-1       38    13.40       0.7
P-1       38    13.39       0.7
C2/m      38    13.41       1.1
C2/m      38    13.41       1.1
P1        38    13.36       7.1
P1        38    13.36       7.2
P1        38    13.39       8.0

The lowest of them:
Cm; a 11.961, b 3.155, c 13.731, α 90.0, β 100.7, γ 90.0
K 2a 0.962 0.000 0.270
K 2a 0.615 0.000 0.963
K 2a 0.884 0.500 0.033
K 2a 0.000 0.500 0.495
K 2a 0.539 0.500 0.725
Cr 2a 0.765 0.500 0.598
Ir 2a 0.697 0.500 0.202
Ir 2a 0.744 0.000 0.406
Ir 2a 0.804 0.000 0.794
O 2a 0.666 0.500 0.465
O 2a 0.768 0.000 0.144
O 2a 0.815 0.500 0.338
O 2a 0.868 0.500 0.727
O 2a 0.688 0.000 0.658
O 2a 0.636 0.000 0.272
O 2a 0.933 0.000 0.893
O 2a 0.732 0.500 0.851
O 2a 0.845 0.000 0.548
O 2a 0.566 0.500 0.104
K has 6 or 7 O at 2.59–3.04 Å; Cr has 6 O at 1.96–2.07 Å; Ir has 6 O at 1.86–2.12 Å.

The lowest states of the two searches for K6CrIr4O12, in the potential:
group  atoms  Å³/atom  meV/atom
P1        46    13.90       0.0
P1        46    13.91       0.1
P1        46    13.89       0.2
P1        46    13.92       0.3
P1        46    13.92       0.5
P1        46    13.87       1.2
P2        46    13.84       8.2
P2        46    13.81       8.2
P1        46    13.81       8.5
P1        46    13.81       8.6
P2        46    13.83       9.1
P1        46    13.86       9.2

The lowest of them:
P1; a 5.496, b 7.445, c 16.287, α 77.0, β 82.8, γ 81.6
K 0.755 0.074 0.718
K 0.256 0.522 0.965
K 0.742 0.418 0.553
K 0.253 0.892 0.797
K 0.249 0.260 0.637
K 0.751 0.710 0.877
K 0.757 0.356 0.057
K 0.993 0.332 0.341
K 0.174 0.639 0.436
K 0.223 0.052 0.215
K 0.503 0.469 0.252
K 0.669 0.813 0.335
Cr 0.006 0.977 0.987
Cr 0.497 0.819 0.603
Ir 0.001 0.307 0.834
Ir 0.503 0.133 0.912
Ir 0.999 0.660 0.679
Ir 0.995 0.983 0.526
Ir 0.500 0.485 0.756
Ir 0.510 0.822 0.066
Ir 0.492 0.140 0.445
Ir 0.009 0.673 0.150
O 0.359 0.875 0.951
O 0.863 0.407 0.716
O 0.135 0.564 0.797
O 0.626 0.073 0.565
O 0.637 0.386 0.874
O 0.148 0.916 0.641
O 0.136 0.217 0.950
O 0.632 0.744 0.717
O 0.870 0.047 0.873
O 0.365 0.578 0.639
O 0.366 0.227 0.794
O 0.851 0.737 0.563
O 0.362 0.886 0.490
O 0.955 0.423 0.179
O 0.090 0.686 0.262
O 0.656 0.063 0.025
O 0.563 0.395 0.420
O 0.142 0.919 0.097
O 0.149 0.222 0.491
O 0.665 0.790 0.174
O 0.840 0.024 0.420
O 0.359 0.590 0.105
O 0.422 0.139 0.336
O 0.876 0.723 0.030
K has 4 to 6 O at 2.46–3.05 Å; Cr has 6 O at 1.96–2.06 Å; Ir has 6 O at 1.87–2.12 Å.
